# Thermal expansion and heat capacity: HfMo3F22, polymorph F1

The nominal charges in HfMo3F22 are Hf +4, Mo +6 and F -1.

The phonons here are calculated in the learned interatomic potential that was used for the structure search.

Polymorph F1's values are those of ordering F1-1 (P1, 52 atoms) alone. It stands for 100% of the weight at 300 K, which is its own and that of any other orderings that weren't calculated and are assigned to it. It is periodic, so disorder among the sites isn't included.

## Polymorph F1

The ordering (P1, 52 atoms) was taken from DFT and relaxed again in the learned potential, since phonons need a structure at rest in the forces that are used. Its volume went from 13.652 to 14.160 Å³ per atom, a change of 3.7%, and the furthest that an atom moved within the cell was 0.055 Å. The conventional cell is then a = 5.068, b = 9.729 and c = 15.213 Å, with α = 90.2°, β = 96.5° and γ = 98.8°.

The force constants come from moving each of the 52 atoms of the primitive cell by ±0.02 Å along three axes, in a supercell of 3224 atoms whose shortest repeat is 37.0 Å. On a mesh of 12×6×4 wave vectors, which avoids Γ, the frequencies reach 24.11 THz and average 9.46 THz. As interpolated, the lowest is imaginary, at 0.69i THz, and the 0.09% of the modes that are imaginary or under 0.1 THz are left out of every sum.



The harmonic modes give the following.

| T (K) | Heat capacity at a fixed cell (J/(K mol of atoms)) | Vibrational entropy (J/(K mol of atoms)) |
| --- | --- | --- |
| 50 | 6.68 | 5.06 |
| 100 | 11.34 | 11.24 |
| 150 | 14.40 | 16.46 |
| 200 | 16.64 | 20.92 |
| 250 | 18.37 | 24.83 |
| 300 | 19.69 | 28.30 |
| 350 | 20.70 | 31.41 |
| 400 | 21.47 | 34.23 |
| 450 | 22.06 | 36.80 |
| 500 | 22.52 | 39.14 |
| 600 | 23.17 | 43.31 |
| 700 | 23.60 | 46.92 |
| 800 | 23.89 | 50.09 |
| 900 | 24.09 | 52.92 |
| 1000 | 24.24 | 55.46 |

As a test, six supercells were drawn from the harmonic phonons' own distribution of displacements, with zero-point motion. This is the rms force that the harmonic constants miss in them, as a share of the whole, at the first of 100, 300 and 600 K where it passes 40%. The test's supercell is smaller than the phonons', and has harmonic constants of its own. A large share need not shift an element's mean frequency much.

| T (K) | All atoms of F1 | F | Mo | Hf |
| --- | --- | --- | --- | --- |
| 300 | 47% | 53% | 35% | 35% |

Polymorph F1's thermal expansion couldn't be calculated. To first order, warming to 300 K would strain it by 2.4% in the mean and 3.1% along one direction, and that theory is used only up to 1.7% and 3%. On the 12×6×4 mesh that gives the expansion, which can miss softer modes between its points, its lowest interpolated branch reaches 0.69i THz, and so soft a branch can make the strains from warming far too large. With the force constants interpolated between the supercell's own wave vectors, F1 has imaginary modes down to 0.75i THz, which are left out of any sum that meets them. At q = (−1/17, −7/17, −2/17) in the conventional cell's reciprocal axes, interpolation gives 0.75i THz, and a supercell that holds that wave vector gives 0.37 THz. So that mode is an artefact of the interpolation. False softness tends to overstate the atoms' thermal motion, and makes other values that hang on the lowest modes less sure. In F1 47% of the rms force at 300 K isn't harmonic, so its values at that temperature and above are rough. No separate long-range electric term is added to the phonons, so the splitting of longitudinal from transverse optical modes is missing at Γ and rough near it. Values above room temperature assume that the phase survives.
